# The insertion of one atom for S1: Ba2AuF7

Its self-consistent runs, the preliminary ones and those for corrections included. Energies and band edges depend on the cutoff and k-points, and different programs and functionals share no zero
| Program | Functional | Cutoff (eV) | Cell | Å³/atom | k-points | Energy (eV) | Pressure (GPa) | Largest force (eV/Å) |
| --- | --- | --- | --- | --- | --- | --- | --- | --- |
| VASP | r2scan+rvv10 | 600 | Ba4Au2F14H1 | 15.714 | 6 | −313.02781 | 1.036 | 0.5641 |
| VASP | r2scan+rvv10 (spin) | 600 | Ba4Au2F14H1 | 15.714 | 6 | −313.18439 | 1.027 | 0.5600 |
| VASP | r2scan+rvv10 (spin) | 600 | Ba4Au2F14H1 | 15.714 | 6 | −313.18439 | 1.027 | 0.5599 |
| VASP | r2scan+rvv10 (spin) | 600 | Ba4Au2F14H1 | 15.786 | 6 | −313.25888 | 0.006 | 0.0047 |
| VASP | r2scan+rvv10 | 600 | Ba4Au2F14H1 | 16.164 | 8 | −312.59178 | 0.146 | 0.5242 |
| VASP | r2scan+rvv10 (spin) | 600 | Ba4Au2F14H1 | 16.164 | 8 | −312.76222 | 0.158 | 0.5246 |
| VASP | r2scan+rvv10 (spin) | 600 | Ba4Au2F14H1 | 16.164 | 8 | −312.76222 | 0.145 | 0.5240 |
| VASP | r2scan+rvv10 (spin) | 600 | Ba4Au2F14H1 | 15.886 | 8 | −312.87930 | 0.076 | 0.0184 |
| VASP | r2scan+rvv10 (spin) | 600 | Ba4Au2F14H1 | 15.790 | 6 | −313.25887 | −0.008 | 0.0019 |
| VASP | r2scan+rvv10 (spin) | 600 | Ba4Au2F14H1 | 15.790 | 13 | −313.26495 | −0.016 | 0.0058 |
| VASP | r2scan+rvv10 | 600 | Ba4Au2F14 | 16.212 | 6 | −308.89132 | −0.045 | 0.0036 |
| VASP | r2scan+rvv10 | 600 | Ba4Au2F14 | 16.212 | 13 | −308.89118 | −0.001 | 0.0028 |
| VASP | r2scan+rvv10 (spin) | 600 | Ba4Au2F14 | 16.219 | 6 | −308.89144 | −0.077 | 0.0117 |
| VASP | r2scan+rvv10 (spin) | 600 | Ba4Au2F14 | 16.223 | 6 | −308.89143 | −0.093 | 0.0122 |
| VASP | r2scan+rvv10 | 600 | Ba4Au2F14 | 16.219 | 13 | −308.89158 | −0.073 | 0.0117 |
